# Excerpts of the magnetic runs: TiMn2Se4O2 (part 1 of 4)

The nominal charges in TiMn2Se4O2 are Ti +4, Mn +4, Se -2 and O -2.

Starting structure, polymorph S2, as r²SCAN+rVV10 relaxed it
atoms  volume (Å³ an atom)
18     18.001

Our DFT code, linear response in r²SCAN+U, polymorph S2, in a first state, with U in = Mn 4.0 eV, cell repeated 2×1×1
Crystal: 36 atoms, lattice volume = 648.049 Å³
Mn (atom 6 and its equivalents): n₀ = 5.1933, χ₀ = -0.0575 eV⁻¹, χ = -0.0475 eV⁻¹, U = 3.629 eV
Mn (atom 7 and its equivalents): n₀ = 5.2363, χ₀ = -0.0761 eV⁻¹, χ = -0.0602 eV⁻¹, U = 3.477 eV

Our DFT code, linear response in r²SCAN+U, polymorph S2, in the lowest state of the search below, with U in = Mn 3.55 eV, cell repeated 2×1×1
Crystal: 36 atoms, lattice volume = 648.049 Å³
Mn (atom 6 and its equivalents): n₀ = 5.2010, χ₀ = -0.0616 eV⁻¹, χ = -0.0501 eV⁻¹, U = 3.704 eV
Mn (atom 7 and its equivalents): n₀ = 5.2470, χ₀ = -0.0817 eV⁻¹, χ = -0.0634 eV⁻¹, U = 3.536 eV

U by element, polymorph S2. The U used comes from the state before the last search, as the mean over that element's sites, and the last column is how far it moves when recalculated in that search's lowest state
element  U used (eV)  from             change (eV)
Mn       3.55         linear response  0.07

Occupation-matrix control in r²SCAN+U, polymorph S2, Mn with 3 electrons: 12 of 12 starts converged, and the lowest 12 end within 1 meV an ion of each other
above lowest (eV an ion)  gap (eV)  moments (μB)
0.0000                    0.70      Mn |m| 4.13 to 4.49

Our DFT code, U-ramping in r²SCAN+U, polymorph S2 (some columns)
ramp step   1: up U = 0.0000 eV  F+E_penalty+E_count = -66738.08999128 eV  (n_scf = 31, accepted)
ramp step   2: up U = 0.2500 eV  F+E_penalty+E_count = -66737.89441746 eV  (n_scf = 12, accepted)
ramp step   3: up U = 0.5000 eV  F+E_penalty+E_count = -66737.70416478 eV  (n_scf = 12, accepted)
ramp step   4: up U = 1.0000 eV  F+E_penalty+E_count = -66737.33875905 eV  (n_scf = 13, accepted)
ramp step   5: up U = 1.5000 eV  F+E_penalty+E_count = -66736.99220196 eV  (n_scf = 12, accepted)
ramp step   6: up U = 2.2500 eV  F+E_penalty+E_count = -66736.50477862 eV  (n_scf = 13, accepted)
ramp step   7: up U = 3.0000 eV  F+E_penalty+E_count = -66736.05282229 eV  (n_scf = 13, accepted)
ramp step   8: up U = 3.5500 eV  F+E_penalty+E_count = -66735.74199348 eV  (n_scf = 12, accepted)

The routes to the ground state at that U, polymorph S2. Each is named for its start, which the run is free to leave. The fillings tried have the nominal charge's count of electrons, or one within an electron of it. Where none of them beat the state that the search began with, an element's lowest filling is that state's
route                          E (eV)        gap (eV)  moments (μB)
lowest of all                  -66735.82263  1.003     Mn -4.12,-4.46,+4.46,+4.12
each element's lowest filling  -66735.74199  0.7       Mn +4.13,+4.49,+4.49,+4.13
Our code's search              -66735.82263  1.003     Mn -4.12,-4.46,+4.46,+4.12
U-ramping                      -66735.74199  0.699     Mn +4.13,+4.49,+4.49,+4.13

The state that goes on, after relaxation of the cell and atoms in r²SCAN+U+D4, polymorph S2
state      atoms  volume (Å³ an atom)  space group  E (eV)        gap (eV)  moments (μB)
filling 1  18     18.551               P2_1         -66738.09738  0.859     Mn +4.20,+4.54,+4.54,+4.20

The primitive cell to which the supercells and wavevectors below refer, and its spins, polymorph S2
a =  -0.0000  -5.2230   0.0000  (Å; length 5.223)
b =  -7.0698  -0.0000   0.0226  (Å; length 7.070)
c =   1.7901   0.0000  -9.0484  (Å; length 9.224)
element  fractional position   moment (μB)
Mn       0.9587 0.1246 0.4610  +4.20
Mn       0.9784 0.7601 0.0076  +4.54
Mn       0.4784 0.2392 0.9930  +4.54
Mn       0.4587 0.8747 0.5396  +4.20

Collinear spin orders in r²SCAN+U, polymorph S2: the lowest 14 of 34, each against parallel spins in its own supercell (rows of the matrix on the primitive cell)
supercell    spins         above parallel (meV a primitive cell)  gap (eV)
100/010/001  uudd          -63.591                                1.10
100/011/002  uuuudddd      -60.863                                1.03
100/020/001  udduduud      -56.969                                1.07
100/010/001  udud          -54.568                                1.10
300/010/001  uuduuddddduu  -49.875                                0.97
300/010/001  uuuddudddduu  -49.522                                0.96
101/010/002  ududdudu      -48.433                                1.09
110/020/001  uuuudddd      -48.113                                1.14
100/010/002  ududdudu      -47.807                                0.99
101/011/002  uuuudddd      -47.790                                1.15
101/010/002  uududdud      -47.102                                1.06
300/010/001  uuduududduuu  -46.271                                0.95
100/020/001  uudddduu      -46.122                                1.06
300/010/001  uuudduduuduu  -45.933                                0.93

The order that is called the lowest from here on, polymorph S2
uudd in 100/010/001

Heisenberg fit, E = −Σ J s·s′ over pairs of unit spins within 7.0 Å, polymorph S2: 34 orders, rms energy 43.697 meV, rms miss of an order that is left out 2.290 meV
pair   distance (Å)  pairs a cell  J (meV)  error (meV)
Mn–Mn  3.31–3.31     2             -4.899   0.189
Mn–Mn  4.30–4.30     2             -2.647   0.189
Mn–Mn  4.46–4.46     2             -2.514   0.190
Mn–Mn  4.49–4.49     2             -2.982   0.187
Mn–Mn  5.19–5.19     2             -1.569   0.207
Mn–Mn  5.22–5.22     4             -0.529   0.081
Mn–Mn  5.29–5.30     2             -2.438   0.206
Mn–Mn  5.43–5.43     2             -1.179   0.205
Mn–Mn  5.53–5.53     2             -0.374   0.205
Mn–Mn  5.83–5.83     2             -0.131   0.182
Mn–Mn  6.06–6.06     2             -0.217   0.168
Mn–Mn  6.10–6.10     2             -0.114   0.167
Mn–Mn  6.72–6.72     2             -0.395   0.153
Mn–Mn  6.79–6.79     2             -0.051   0.188
Mn–Mn  6.95–6.95     2             -0.102   0.179

Our DFT code, HSE06, polymorph S2, the lowest order, run in supercell 100/011/002
Crystal: 36 atoms, lattice volume = 667.822 Å³
Magnetization: 0.0000 μB (236.0000 up, 236.0000 down)
Absolute magnetization: 38.7183 μB (∫|ρ↑−ρ↓|, with the PAW one-centre terms)
E sigma→0 (E₀):  -133275.344946 eV

Our DFT code, HSE06, polymorph S2, a rival (uuuudddd in 100/011/002), run in supercell 100/011/002
Crystal: 36 atoms, lattice volume = 667.822 Å³
Magnetization: 0.0000 μB (236.0000 up, 236.0000 down)
Absolute magnetization: 38.8780 μB (∫|ρ↑−ρ↓|, with the PAW one-centre terms)
E sigma→0 (E₀):  -133275.311773 eV

That rival above the lowest order, polymorph S2. It is the closest among the orders that fit one supercell with the lowest, kept their moments before the hybrid and differ from it in the fitted pairs' alignments. The hybrid's difference is rounded to a hundredth of a meV
functional  meV a primitive cell
r²SCAN+U    2.728
HSE06       16.590

Classical Monte Carlo on the fitted couplings, without anisotropy, polymorph S2. The order parameter m is the root of the spins' share in their strongest wavevector, and the other columns are the largest cell's. χ is from the net moment's mean square with nothing subtracted, so in a cell with a net moment it grows with the cell
T (K)  m, 384 spins  m, 1152 spins  m, 3840 spins  C (k_B a spin)  χ (μB/T a spin)  net moment / saturation  wavevector
7.8    0.866         0.859          0.855          0.96            0.0253           0.003                    0 0 0
10     0.826         0.818          0.810          1.15            0.0252           0.004                    0 0 0
12.8   0.774         0.761          0.754          1.24            0.0295           0.004                    0 0 0
17     0.687         0.665          0.656          1.37            0.0281           0.005                    0 0 0
21     0.572         0.529          0.522          1.42            0.0289           0.006                    0 0 0
27.9   0.283         0.197          0.125          1.07            0.0307           0.007                    0 0 0.125
37     0.223         0.141          0.085          0.60            0.0325           0.008                    0 0 0.125
49.1   0.204         0.128          0.074          0.31            0.0326           0.009                    0 0.1 0.125
60.7   0.198         0.122          0.070          0.25            0.0287           0.010                    0.083 0 0.25

Peaks in that Monte Carlo, polymorph S2
spins  peak of m's variance (K)  maximum of smoothed C (K)  its height (k_B a spin)
384    24.48                     24.2                       1.66
1152   24.59                     22.6                       1.69
3840   24.52                     24.2                       1.67
peak of m's variance for 8 sets of couplings drawn from the fit's errors, each cooled through half as many temperatures, 384 spins (K): 25.21, 22.64, 14.43, 4.02, 25.29, 21.45, 24.57, 25.27
their standard deviation (K): 7.54
m at the lowest temperature (1.65 K), from the smallest cell to the largest: 0.972, 0.970, 0.968
the largest cell's strongest wavevector at the 43 temperatures below the peak: 0 0 0 at 43
its highest m there: 0.968

The lowest order after its own relaxation in r²SCAN+U+D4, polymorph S2
state         atoms  volume (Å³ an atom)  space group  E (eV)        gap (eV)  moments (μB)
lowest order  18     18.493               P2_1         -66738.16037  1.139     Mn +4.18,+4.51,-4.51,-4.18



Our DFT code, the lowest of the runs with spin–orbit coupling, polymorph S2. Fully relativistic potentials give this energy a zero of its own.
Magnetization: |M| = 0.0031 μB,  M = (-0.0021, +0.0000, -0.0022) μB
E sigma→0 (E₀):  -66703.545752 eV
--- Hubbard shell moments (per corrected site; Tr N in electrons; μ in μ_B) ---
  shell 0 (Mn): Tr N=5.2003  μ_S=(-0.0024, -4.7315, -0.0009)  μ_L=(-0.0002, -0.0028, +0.0003)  μ=(-0.0025, -4.7342, -0.0006)
  shell 1 (Mn): Tr N=5.2440  μ_S=(-0.0022, -4.7008, -0.0007)  μ_L=(+0.0003, -0.0080, +0.0011)  μ=(-0.0019, -4.7088, +0.0004)
  shell 2 (Mn): Tr N=5.2440  μ_S=(+0.0025, +4.7008, +0.0012)  μ_L=(+0.0003, +0.0080, +0.0011)  μ=(+0.0028, +4.7088, +0.0022)
  shell 3 (Mn): Tr N=5.2003  μ_S=(+0.0023, +4.7315, +0.0010)  μ_L=(-0.0002, +0.0028, +0.0003)  μ=(+0.0022, +4.7343, +0.0013)



Our DFT code, high-frequency dielectric tensor by linear response in HSE06, polymorph S2, and the hybrid's share of exact exchange
  8.017    0.000    0.047
  0.000    8.766    0.000
  0.047    0.000    6.495
3 / trace = 3 / 23.278 = 0.129
Our DFT code warned that the k-mesh looks too coarse for this response.


The lowest order's own cell after that relaxation, and its moments over 0.3 μB, polymorph S2
a =   0.0000  -5.1895  -0.0000  (Å; length 5.190)
b =  -7.0375   0.0000   0.0235  (Å; length 7.038)
c =   1.7836  -0.0000  -8.9094  (Å; length 9.086)
element  fractional position   moment (μB)
Mn       0.9587 0.1218 0.4631  +4.09
Mn       0.9823 0.7593 0.0060  +4.40
Mn       0.4823 0.2400 0.9946  -4.40
Mn       0.4587 0.8775 0.5374  -4.09

Starting structure, polymorph F1 (state F1-1), as r²SCAN+rVV10 relaxed it
atoms  volume (Å³ an atom)
18     19.023

Our DFT code, linear response in r²SCAN+U, polymorph F1, in a first state, with U in = Mn 4.0 eV, cell repeated 2×1×1
Crystal: 36 atoms, lattice volume = 684.812 Å³
Mn (atom 6 and its equivalents): n₀ = 5.1939, χ₀ = -0.0594 eV⁻¹, χ = -0.0490 eV⁻¹, U = 3.575 eV
Mn (atom 7 and its equivalents): n₀ = 5.2329, χ₀ = -0.0736 eV⁻¹, χ = -0.0587 eV⁻¹, U = 3.443 eV

Our DFT code, linear response in r²SCAN+U, polymorph F1, in the lowest state of the search below, with U in = Mn 3.51 eV, cell repeated 2×1×1
Crystal: 36 atoms, lattice volume = 684.812 Å³
Mn (atom 6 and its equivalents): n₀ = 5.2025, χ₀ = -0.0640 eV⁻¹, χ = -0.0519 eV⁻¹, U = 3.645 eV
Mn (atom 7 and its equivalents): n₀ = 5.2444, χ₀ = -0.0794 eV⁻¹, χ = -0.0621 eV⁻¹, U = 3.507 eV

U by element, polymorph F1. The U used comes from the state before the last search, as the mean over that element's sites, and the last column is how far it moves when recalculated in that search's lowest state
element  U used (eV)  from             change (eV)
Mn       3.51         linear response  0.07

Occupation-matrix control in r²SCAN+U, polymorph F1, Mn with 3 electrons: 12 of 12 starts converged, and the lowest 10 end within 1 meV an ion of each other
above lowest (eV an ion)  gap (eV)  moments (μB)
0.0000                    0.87      Mn |m| 4.04 to 4.50

Our DFT code, U-ramping in r²SCAN+U, polymorph F1 (some columns)
ramp step   1: up U = 0.0000 eV  F+E_penalty+E_count = -66738.33034551 eV  (n_scf = 27, accepted)
ramp step   2: up U = 0.2500 eV  F+E_penalty+E_count = -66738.13724248 eV  (n_scf = 12, accepted)
ramp step   3: up U = 0.5000 eV  F+E_penalty+E_count = -66737.94923981 eV  (n_scf = 11, accepted)
ramp step   4: up U = 1.0000 eV  F+E_penalty+E_count = -66737.58776297 eV  (n_scf = 13, accepted)
ramp step   5: up U = 1.5000 eV  F+E_penalty+E_count = -66737.24450177 eV  (n_scf = 12, accepted)
ramp step   6: up U = 2.2500 eV  F+E_penalty+E_count = -66736.76110444 eV  (n_scf = 13, accepted)
ramp step   7: up U = 3.0000 eV  F+E_penalty+E_count = -66736.31235051 eV  (n_scf = 12, accepted)
ramp step   8: up U = 3.5100 eV  F+E_penalty+E_count = -66736.02539704 eV  (n_scf = 12, accepted)

The routes to the ground state at that U, polymorph F1. Each is named for its start, which the run is free to leave. The fillings tried have the nominal charge's count of electrons, or one within an electron of it. Where none of them beat the state that the search began with, an element's lowest filling is that state's
route                          E (eV)        gap (eV)  moments (μB)
lowest of all                  -66736.13141  1.146     Mn -4.03,-4.47,+4.47,+4.03
each element's lowest filling  -66736.02539  0.872     Mn +4.04,+4.50,+4.50,+4.04
Our code's search              -66736.13141  1.146     Mn -4.03,-4.47,+4.47,+4.03
U-ramping                      -66736.0254   0.872     Mn +4.04,+4.50,+4.50,+4.04

The state that goes on, after relaxation of the cell and atoms in r²SCAN+U+D4, polymorph F1
state      atoms  volume (Å³ an atom)  space group  E (eV)        gap (eV)  moments (μB)
filling 1  18     19.587               P2_1         -66738.26048  0.979     Mn +4.10,+4.54,+4.54,+4.10

The primitive cell to which the supercells and wavevectors below refer, and its spins, polymorph F1
a =  -0.0000  -5.2344   0.0000  (Å; length 5.234)
b =  -7.2280  -0.0000   0.0209  (Å; length 7.228)
c =   1.8920   0.0001  -9.3240  (Å; length 9.514)
element  fractional position   moment (μB)
Mn       0.0909 0.4933 0.6136  +4.10
Mn       0.9661 0.2482 1.0000  +4.54
Mn       0.4662 0.7510 0.0006  +4.54
Mn       0.5909 0.5060 0.3870  +4.10

Collinear spin orders in r²SCAN+U, polymorph F1: the lowest 14 of 24, each against parallel spins in its own supercell (rows of the matrix on the primitive cell)
supercell    spins     above parallel (meV a primitive cell)  gap (eV)
100/010/001  uudd      -82.243                                1.25
100/010/001  udud      -79.253                                1.23
100/020/001  uudddduu  -77.607                                1.25
100/011/002  ududdudu  -77.169                                1.21
100/010/002  ududdudu  -67.049                                1.08
100/020/001  ududdudu  -66.275                                1.19
100/011/002  uudddduu  -61.224                                1.17
110/020/001  uuuudddd  -57.609                                1.19
110/020/001  uduududd  -57.203                                1.21
101/010/002  uudddduu  -55.442                                1.15
101/010/002  uuuddddu  -53.326                                1.16
101/010/002  uduududd  -49.408                                1.16
100/010/002  uuuudddd  -49.406                                1.24
110/020/001  uuuddddu  -48.646                                1.20

The order that is called the lowest from here on, polymorph F1
uudd in 100/010/001

Heisenberg fit, E = −Σ J s·s′ over pairs of unit spins within 7.0 Å, polymorph F1: 24 orders, rms energy 55.780 meV, rms miss of an order that is left out 5.790 meV
pair   distance (Å)  pairs a cell  J (meV)         error (meV)
Mn–Mn  3.40–3.40     2             -8.776          0.623
Mn–Mn  4.26–4.26     2             -1.533          0.730
Mn–Mn  4.44–4.45     4             -2.805          0.415
Mn–Mn  4.48–4.48     2             -4.454          0.612
Mn–Mn  5.00–5.00     2             -2.948          0.703
Mn–Mn  5.23–5.23     4             -0.208          0.286
Mn–Mn  5.79–5.79     2             -0.372          0.477
Mn–Mn  5.97–5.97     2             -1.208          0.445
Mn–Mn  6.35–6.35     2             not determined
Mn–Mn  6.76–6.76     2             not determined

Our DFT code, HSE06, polymorph F1, the lowest order, run in supercell 100/010/001
Crystal: 18 atoms, lattice volume = 352.559 Å³
Magnetization: 0.0000 μB (118.0000 up, 118.0000 down)
Absolute magnetization: 19.4185 μB (∫|ρ↑−ρ↓|, with the PAW one-centre terms)
E sigma→0 (E₀):  -66638.044435 eV

Our DFT code, HSE06, polymorph F1, a rival (udud in 100/010/001), run in supercell 100/010/001
Crystal: 18 atoms, lattice volume = 352.559 Å³
Magnetization: 0.0000 μB (118.0000 up, 118.0000 down)
Absolute magnetization: 19.4511 μB (∫|ρ↑−ρ↓|, with the PAW one-centre terms)
E sigma→0 (E₀):  -66638.035860 eV

That rival above the lowest order, polymorph F1. It is the closest among the orders that fit one supercell with the lowest, kept their moments before the hybrid and differ from it in the fitted pairs' alignments. The hybrid's difference is rounded to a hundredth of a meV
functional  meV a primitive cell
r²SCAN+U    2.990
HSE06       8.570

Classical Monte Carlo on the fitted couplings, without anisotropy, polymorph F1. Those that aren't determined keep the damped fit's own values. The order parameter m is the root of the spins' share in their strongest wavevector, and the other columns are the largest cell's. χ is from the net moment's mean square with nothing subtracted, so in a cell with a net moment it grows with the cell
T (K)  m, 384 spins  m, 1440 spins  m, 4480 spins  C (k_B a spin)  χ (μB/T a spin)  net moment / saturation  wavevector
6.07   0.705         0.787          0.711          0.88            0.0221           0.003                    0 0.1 0.5
8.06   0.680         0.686          0.682          1.02            0.022            0.003                    0 0.1 0.5
10     0.690         0.687          0.656          1.25            0.0262           0.003                    0 0.1 0.5
13.2   0.623         0.605          0.610          1.11            0.0254           0.004                    0 0.1 0.5
17.6   0.561         0.520          0.498          1.43            0.0219           0.004                    0 0.1 0.5
21.7   0.468         0.356          0.297          1.59            0.023            0.005                    0 0.1 0.5
28.8   0.356         0.230          0.149          1.24            0.0218           0.005                    0 0 0.375
38.2   0.272         0.162          0.099          0.91            0.0239           0.006                    0 0 0.375
50     0.232         0.134          0.082          0.72            0.0266           0.008                    0 0.1 0.5

Peaks in that Monte Carlo, polymorph F1
spins  peak of m's variance (K)  maximum of smoothed C (K)  its height (k_B a spin)
384    3.72                      18.8                       1.34
1440   12.36                     21.7                       1.57
4480   19.31                     21.7                       1.50
peak of m's variance for 8 sets of couplings drawn from the fit's errors, each cooled through half as many temperatures, 384 spins (K): 19.15, 21.33, 18.1, 2.73, 18.33, 24.83, 22.82, 19.19
their standard deviation (K): 6.72
m at the lowest temperature (2 K), from the smallest cell to the largest: 0.884, 0.804, 0.760
the largest cell's strongest wavevector at the 35 temperatures below the peak: 0 0.1 0.5 at 35
its highest m there: 0.760

The lowest order after its own relaxation in r²SCAN+U+D4, polymorph F1
state         atoms  volume (Å³ an atom)  space group  E (eV)        gap (eV)  moments (μB)
lowest order  18     19.525               P2_1         -66738.34419  1.222     Mn +4.08,+4.51,-4.51,-4.08



Our DFT code, the lowest of the runs with spin–orbit coupling, polymorph F1. Fully relativistic potentials give this energy a zero of its own.
Magnetization: |M| = 0.0019 μB,  M = (+0.0016, -0.0000, +0.0010) μB
E sigma→0 (E₀):  -66703.828621 eV
--- Hubbard shell moments (per corrected site; Tr N in electrons; μ in μ_B) ---
  shell 0 (Mn): Tr N=5.2034  μ_S=(+0.0013, +4.7192, +0.0009)  μ_L=(+0.0010, +0.0032, -0.0001)  μ=(+0.0023, +4.7225, +0.0008)
  shell 1 (Mn): Tr N=5.2419  μ_S=(+0.0013, +4.7041, +0.0008)  μ_L=(-0.0004, +0.0087, -0.0001)  μ=(+0.0009, +4.7127, +0.0007)
  shell 2 (Mn): Tr N=5.2419  μ_S=(-0.0015, -4.7041, -0.0011)  μ_L=(-0.0004, -0.0087, -0.0001)  μ=(-0.0020, -4.7127, -0.0011)
  shell 3 (Mn): Tr N=5.2034  μ_S=(-0.0015, -4.7192, -0.0010)  μ_L=(+0.0010, -0.0032, -0.0001)  μ=(-0.0005, -4.7225, -0.0011)



Our DFT code, high-frequency dielectric tensor by linear response in HSE06, polymorph F1, and the hybrid's share of exact exchange
  6.914    0.000    0.206
  0.000    7.731   -0.000
  0.206   -0.000    5.792
3 / trace = 3 / 20.437 = 0.147
Our DFT code warned that the k-mesh looks too coarse for this response.

On the structure relaxed in r2SCAN+EpsX+D4, polymorph F1 (18 atoms, P2_1, 19.105 Å³ an atom). The gaps are between the points of a coarse k-mesh, and so are upper limits
method and order                E (eV)        gap (eV)  net moment (μB)  moments (μB)
r2SCAN+EpsX+D4, lowest order    -66732.82755  1.916     0.0              Mn +3.99,+4.42,-4.42,-3.99
r2SCAN+EpsX+D4, parallel spins  -66732.63808  1.626     20.0             Mn +4.02,+4.46,+4.46,+4.02
HSE06+D4, lowest order          -66643.12891  1.695     0.0              Mn +3.99,+4.41,-4.41,-3.99

The lowest order's own cell after that relaxation, and its moments over 0.3 μB, polymorph F1
a =  -0.0000  -5.2286  -0.0000  (Å; length 5.229)
b =  -7.2025   0.0000   0.0100  (Å; length 7.202)
c =   1.8718  -0.0000  -9.1343  (Å; length 9.324)
element  fractional position   moment (μB)
Mn       0.0953 0.4939 0.6073  +3.99
Mn       0.9690 0.2511 0.0004  +4.42
Mn       0.4690 0.7483 0.0001  -4.42
Mn       0.5953 0.5054 0.3932  -3.99

Starting structure, polymorph F2 (state F2-1), as r²SCAN+rVV10 relaxed it
atoms  volume (Å³ an atom)
54     18.365

Our DFT code, linear response in r²SCAN+U, polymorph F2, in a first state, with U in = Mn 4.0 eV, cell repeated 1×1×1
Crystal: 54 atoms, lattice volume = 991.690 Å³
Mn (atom 18 and its equivalents): n₀ = 5.1956, χ₀ = -0.0597 eV⁻¹, χ = -0.0492 eV⁻¹, U = 3.593 eV
Mn (atom 19 and its equivalents): n₀ = 5.2375, χ₀ = -0.0764 eV⁻¹, χ = -0.0603 eV⁻¹, U = 3.489 eV
Mn (atom 22 and its equivalents): n₀ = 5.1915, χ₀ = -0.0568 eV⁻¹, χ = -0.0472 eV⁻¹, U = 3.565 eV
Mn (atom 23 and its equivalents): n₀ = 5.2335, χ₀ = -0.0738 eV⁻¹, χ = -0.0590 eV⁻¹, U = 3.402 eV
Mn (atom 24 and its equivalents): n₀ = 5.2338, χ₀ = -0.0754 eV⁻¹, χ = -0.0599 eV⁻¹, U = 3.437 eV
Mn (atom 25 and its equivalents): n₀ = 5.1917, χ₀ = -0.0568 eV⁻¹, χ = -0.0473 eV⁻¹, U = 3.565 eV

Our DFT code, linear response in r²SCAN+U, polymorph F2, in the lowest state of the search below, with U in = Mn 3.51 eV, cell repeated 1×1×1
Crystal: 54 atoms, lattice volume = 991.690 Å³
Mn (atom 18 and its equivalents): n₀ = 5.2041, χ₀ = -0.0643 eV⁻¹, χ = -0.0521 eV⁻¹, U = 3.664 eV
Mn (atom 19 and its equivalents): n₀ = 5.2492, χ₀ = -0.0825 eV⁻¹, χ = -0.0638 eV⁻¹, U = 3.553 eV
Mn (atom 22 and its equivalents): n₀ = 5.1999, χ₀ = -0.0612 eV⁻¹, χ = -0.0501 eV⁻¹, U = 3.647 eV
Mn (atom 23 and its equivalents): n₀ = 5.2451, χ₀ = -0.0796 eV⁻¹, χ = -0.0624 eV⁻¹, U = 3.466 eV
Mn (atom 24 and its equivalents): n₀ = 5.2456, χ₀ = -0.0815 eV⁻¹, χ = -0.0634 eV⁻¹, U = 3.502 eV
Mn (atom 25 and its equivalents): n₀ = 5.2001, χ₀ = -0.0613 eV⁻¹, χ = -0.0501 eV⁻¹, U = 3.647 eV

U by element, polymorph F2. The U used comes from the state before the last search, as the mean over that element's sites, and the last column is how far it moves when recalculated in that search's lowest state
element  U used (eV)  from             change (eV)
Mn       3.51         linear response  0.07

Occupation-matrix control in r²SCAN+U, polymorph F2, Mn with 3 electrons: 12 of 12 starts converged, and the lowest 10 end within 1 meV an ion of each other
above lowest (eV an ion)  gap (eV)  moments (μB)
0.0000                    0.72      Mn |m| 4.04 to 4.50

Our DFT code, U-ramping in r²SCAN+U, polymorph F2 (some columns)
ramp step   1: up U = 0.0000 eV  F+E_penalty+E_count = -200214.48653970 eV  (n_scf = 29, accepted)
ramp step   2: up U = 0.2500 eV  F+E_penalty+E_count = -200213.90529631 eV  (n_scf = 12, accepted)
ramp step   3: up U = 0.5000 eV  F+E_penalty+E_count = -200213.33973703 eV  (n_scf = 12, accepted)
ramp step   4: up U = 1.0000 eV  F+E_penalty+E_count = -200212.25316759 eV  (n_scf = 13, accepted)
ramp step   5: up U = 1.5000 eV  F+E_penalty+E_count = -200211.22227543 eV  (n_scf = 13, accepted)
ramp step   6: up U = 2.2500 eV  F+E_penalty+E_count = -200209.77183468 eV  (n_scf = 13, accepted)
ramp step   7: up U = 3.0000 eV  F+E_penalty+E_count = -200208.42650318 eV  (n_scf = 13, accepted)
ramp step   8: up U = 3.5100 eV  F+E_penalty+E_count = -200207.56673197 eV  (n_scf = 13, accepted)

The routes to the ground state at that U, polymorph F2. Each is named for its start, which the run is free to leave. The fillings tried have the nominal charge's count of electrons, or one within an electron of it. Where none of them beat the state that the search began with, an element's lowest filling is that state's
route                          E (eV)         gap (eV)  moments (μB)
lowest of all                  -200207.83646  1.021     Mn |m| 4.02 to 4.49
each element's lowest filling  -200207.56672  0.718     Mn |m| 4.04 to 4.50
Our code's search              -200207.83646  1.021     Mn |m| 4.02 to 4.49
U-ramping                      -200207.56673  0.717     Mn |m| 4.04 to 4.50

The state that goes on, after relaxation of the cell and atoms in r²SCAN+U+D4, polymorph F2
state      atoms  volume (Å³ an atom)  space group  E (eV)         gap (eV)  moments (μB)
filling 1  54     18.881               P2_1         -200214.45616  0.867     Mn |m| 4.10 to 4.55

The primitive cell to which the supercells and wavevectors below refer, and its spins, polymorph F2
a =   0.0002  -5.2238  -0.0002  (Å; length 5.224)
b =  -7.1104   0.0002  -0.0242  (Å; length 7.110)
c =   1.6358  -0.0011 -27.4438  (Å; length 27.492)
element  fractional position   moment (μB)
Mn       0.8832 0.9490 0.9615  +4.10
Mn       0.9901 0.9208 0.1700  +4.52
Mn       0.4900 0.0785 0.8302  +4.52
Mn       0.3833 0.0505 0.0386  +4.10
Mn       0.0203 0.8029 0.6770  +4.20
Mn       0.0140 0.5823 0.8276  +4.55
Mn       0.4990 0.7416 0.5024  +4.54
Mn       0.5212 0.5283 0.6517  +4.20
Mn       0.0213 0.4708 0.3484  +4.20
Mn       0.9991 0.2576 0.4977  +4.54
Mn       0.5140 0.4169 0.1725  +4.55
Mn       0.5206 0.1963 0.3231  +4.20

Collinear spin orders in r²SCAN+U, polymorph F2: the lowest 14 of 32, each against parallel spins in its own supercell (rows of the matrix on the primitive cell)
supercell    spins                     above parallel (meV a primitive cell)  gap (eV)
100/010/001  uudduudduudd              -214.957                               1.10
100/010/001  ududdduudduu              -207.658                               1.09
100/010/001  uudddudududu              -194.687                               1.08
100/010/001  udududududud              -188.125                               1.07
100/010/001  uudduddduuud              -179.786                               0.99
100/010/001  uuddduududdu              -168.649                               1.08
100/010/001  udduuuudduuu              -166.416                               0.98
100/010/001  uudduuuudddd              -161.880                               1.10
100/010/001  udududduduud              -161.323                               1.07
100/010/001  uuuuddduuddd              -159.277                               0.98
100/010/001  ududdddduuuu              -155.323                               1.09
101/010/002  duddududduudududdudududu  -154.546                               1.01
101/010/002  uuudduuuduuddddduddddddu  -151.517                               1.05
101/010/002  duduuudduudddduuddududuu  -142.428                               1.04

The order that is called the lowest from here on, polymorph F2
uudduudduudd in 100/010/001

Heisenberg fit, E = −Σ J s·s′ over pairs of unit spins within 7.0 Å, polymorph F2: 32 orders, rms energy 141.422 meV, rms miss of an order that is left out 3.846 meV
pair   distance (Å)  pairs a cell  J (meV)  error (meV)
Mn–Mn  3.31–3.32     4             -4.436   0.261
Mn–Mn  3.42–3.42     2             -7.635   0.369
Mn–Mn  4.30–4.36     8             -2.877   0.168
Mn–Mn  4.44–4.51     12            -3.424   0.153
Mn–Mn  4.93–4.93     2             -2.485   0.375
Mn–Mn  5.16–5.22     16            -0.612   0.073
Mn–Mn  5.31–5.32     4             -3.256   0.179
Mn–Mn  5.41–5.47     4             -1.681   0.318
Mn–Mn  5.51–5.52     4             -0.089   0.314
Mn–Mn  5.77–5.86     6             -0.588   0.212
Mn–Mn  6.01–6.10     10            -0.126   0.085
Mn–Mn  6.31–6.32     2             0.120    0.324
Mn–Mn  6.73–6.80     8             -0.109   0.160
Mn–Mn  6.87–6.95     6             0.323    0.147

Our DFT code, HSE06, polymorph F2, the lowest order, run in supercell 100/010/001
Crystal: 54 atoms, lattice volume = 1019.553 Å³
Magnetization: 0.0000 μB (354.0000 up, 354.0000 down)
Absolute magnetization: 58.1284 μB (∫|ρ↑−ρ↓|, with the PAW one-centre terms)
E sigma→0 (E₀):  -199913.246138 eV

Our DFT code, HSE06, polymorph F2, a rival (ududdduudduu in 100/010/001), run in supercell 100/010/001
Crystal: 54 atoms, lattice volume = 1019.553 Å³
Magnetization: 0.0000 μB (354.0000 up, 354.0000 down)
Absolute magnetization: 58.1721 μB (∫|ρ↑−ρ↓|, with the PAW one-centre terms)
E sigma→0 (E₀):  -199913.229515 eV

That rival above the lowest order, polymorph F2. It is the closest among the orders that fit one supercell with the lowest, kept their moments before the hybrid and differ from it in the fitted pairs' alignments. The hybrid's difference is rounded to a hundredth of a meV
functional  meV a primitive cell
r²SCAN+U    7.299
HSE06       16.620



The lowest order after its own relaxation in r²SCAN+U+D4, polymorph F2
state         atoms  volume (Å³ an atom)  space group  E (eV)         gap (eV)  moments (μB)
lowest order  54     18.819               P2_1         -200214.66775  1.151     Mn |m| 4.08 to 4.53



Our DFT code, the lowest of the runs with spin–orbit coupling, polymorph F2. Fully relativistic potentials give this energy a zero of its own.
Magnetization: |M| = 0.0081 μB,  M = (+0.0058, -0.0000, -0.0056) μB
E sigma→0 (E₀):  -200110.918524 eV
--- Hubbard shell moments (per corrected site; Tr N in electrons; μ in μ_B) ---
  shell 0 (Mn): Tr N=5.2053  μ_S=(-0.0006, -4.7155, -0.0004)  μ_L=(+0.0009, -0.0032, +0.0003)  μ=(+0.0003, -4.7187, -0.0002)
  shell 1 (Mn): Tr N=5.2496  μ_S=(-0.0006, -4.6925, -0.0003)  μ_L=(-0.0001, -0.0088, +0.0004)  μ=(-0.0007, -4.7013, +0.0001)
  shell 2 (Mn): Tr N=5.2496  μ_S=(+0.0003, +4.6925, +0.0006)  μ_L=(-0.0001, +0.0088, +0.0004)  μ=(+0.0002, +4.7012, +0.0010)
  shell 3 (Mn): Tr N=5.2053  μ_S=(+0.0004, +4.7155, +0.0005)  μ_L=(+0.0009, +0.0032, +0.0003)  μ=(+0.0013, +4.7187, +0.0008)
  shell 4 (Mn): Tr N=5.1999  μ_S=(-0.0004, -4.7329, -0.0004)  μ_L=(+0.0002, -0.0028, +0.0003)  μ=(-0.0003, -4.7358, -0.0001)
  (the other shells' lines are left out)

